# A swap for S1: TiBe2Se3O10

Its self-consistent runs, the preliminary ones and those for corrections included. Energies and band edges depend on the cutoff and k-points, and different programs and functionals share no zero. A gap that is reported also takes in k-points off these meshes
| Program | Functional | Cutoff (eV) | Cell | Å³/atom | k-points | Energy (eV) | Band edges on its mesh (eV) | Pressure (GPa) | Largest force (eV/Å) |
| --- | --- | --- | --- | --- | --- | --- | --- | --- | --- |
| Our DFT code | r2scan+rvv10 | 500 | Be2Ti1Se3O10 | 13.253 | 31 | −24805.95127 | 3.9193 7.7874 | −0.452 | 0.1666 |
| Our DFT code | r2scan+rvv10 | 500 | Be2Ti1Se3O10 | 13.217 | 31 | −24805.95345 | 3.9547 7.8107 | 0.001 | 0.0062 |
| Our DFT code | r2scan+rvv10 | 500 | Be2Ti1Se3O10 | 13.217 | 106 | −24805.95346 | 3.9655 7.7985 | 0.001 | 0.0062 |
| Our DFT code | r2scan+rvv10 | 500 | Ti6Be12Se18O60 | 13.217 | 6 | −148833.31163 | 4.8485 7.0493 | 0.485 | 0.0139 |
| Our DFT code | r2scan+rvv10 (spin) | 500 | Ti6Be12Se18O60 | 13.217 | 6 | −148833.31163 | 4.8485 7.0493 | 0.485 | 0.0140 |
| Our DFT code | r2scan+rvv10 | 500 | Be12Ti6Se18O60 | 13.217 | 6 | −148833.41868 | 4.1684 7.4114 | 0.481 | 0.0163 |
| Our DFT code | r2scan+rvv10 (spin) | 500 | Be12Ti6Se18O60 | 13.217 | 6 | −148833.41868 | 4.1684 7.4114 | 0.481 | 0.0163 |
| Our DFT code | r2scan+rvv10 | 500 | Be2Ti1Se3O10 | 13.217 | 55 | −24805.95346 | 3.9502 7.8063 | 0.001 | 0.0062 |
| Our DFT code | r2scan+rvv10 | 500 | Be2Ti1Se3O10 | 13.217 | 31 | −24805.95345 | 3.9547 7.8107 |  |  |
| Our DFT code | r2scan+rvv10 | 500 | Be2Ti1Se3O10 | 13.217 | 28 | −24805.95346 | 3.9547 7.7971 | 0.001 | 0.0062 |
| Our DFT code | r2scan+rvv10 | 500 | Be12Ti6Se18O60 | 13.217 | 10 | −148833.41869 | 4.1684 7.4124 | 0.482 | 0.0163 |
| Our DFT code | r2scan+rvv10 | 500 | Ti6Be12Se18O60 | 13.217 | 10 | −148833.31159 | 4.8456 7.0519 | 0.485 | 0.0139 |
| Our DFT code | r2scan+rvv10 | 500 | Be12Ti6Se18O60 | 13.217 | 6 | −148835.72069 | 3.9551 7.7972 | 0.007 | 0.0105 |
